# A search for the first reaction for F1-2: Sr6Ti3Ge2RuO18

Its self-consistent runs, the preliminary ones and those for corrections included. Energies and band edges depend on the cutoff and k-points, and different programs and functionals share no zero
| Program | Functional | Cutoff (eV) | Cell | Å³/atom | k-points | Energy (eV) | Pressure (GPa) | Largest force (eV/Å) |
| --- | --- | --- | --- | --- | --- | --- | --- | --- |
| VASP | r2scan+rvv10 (spin) | 500 | Sr2Ge1Ti1O6 | 11.342 | 8 | −132.63279 |  | 0.0613 |
| VASP | r2scan+rvv10 | 600 | Sr2Ge1Ti1O6 | 11.366 | 4 | −132.63808 | 0.004 | 0.0018 |
| VASP | r2scan+rvv10 | 600 | Sr2Ge1Ti1O6 | 11.366 | 16 | −132.65443 | −0.019 | 0.0035 |
| VASP | r2scan+rvv10 (spin) | 500 | O24Ru4Sr8Ti4 | 11.975 | 6 | −567.20354 |  | 0.0271 |
| VASP | r2scan+rvv10 (spin) | 600 | O24Ru4Sr8Ti4 | 11.902 | 6 | −567.34636 | −0.055 | 0.0032 |
| VASP | r2scan+rvv10 | 500 | O24Ru4Sr8Ti4 | 11.902 | 9 | −565.90505 |  | 0.0845 |
| VASP | r2scan+rvv10 (spin) | 500 | O24Ru4Sr8Ti4 | 11.902 | 9 | −567.34692 |  | 0.0762 |
| VASP | r2scan+rvv10 (spin) | 500 | O24Ru4Sr8Ti4 | 11.902 | 15 | −566.83254 |  | 0.4038 |
| VASP | r2scan+rvv10 (spin) | 500 | O24Ru4Sr8Ti4 | 11.902 | 9 | −566.64911 |  | 0.1723 |
| VASP | r2scan+rvv10 (spin) | 600 | O24Ru4Sr8Ti4 | 11.900 | 10 | −566.96105 | −0.019 | 0.0050 |
| VASP | r2scan+rvv10 (spin) | 600 | O24Ru4Sr8Ti4 | 11.902 | 20 | −567.44341 | −0.068 | 0.0203 |
| VASP | r2scan+rvv10 (spin) | 600 | O24Ru4Sr8Ti4 | 11.900 | 33 | −566.98760 | 0.004 | 0.1776 |
| VASP | r2scan+rvv10 (spin) | 600 | O24Ru4Sr8Ti4 | 11.901 | 33 | −567.00287 | −0.004 | 0.0032 |
| VASP | r2scan+rvv10 (spin) | 500 | Ga2P6 | 17.612 | 8 | −75.95983 |  | 0.2779 |
| VASP | r2scan+rvv10 | 600 | Ga2P6 | 17.515 | 12 | −75.99691 | 0.046 | 0.0130 |
| VASP | r2scan+rvv10 | 600 | Ga2P6 | 17.515 | 58 | −76.08282 | 0.146 | 0.0574 |
| VASP | r2scan+rvv10 (spin) | 500 | Ga1P1 | 20.194 | 10 | −20.81963 |  | 0.0000 |
| VASP | r2scan+rvv10 | 600 | Ga1P1 | 20.194 | 8 | −20.72876 | −0.029 | 0.0000 |
| VASP | r2scan+rvv10 | 600 | Ga1P1 | 20.194 | 29 | −20.86275 | −0.456 | 0.0000 |
| VASP | r2scan+rvv10 (spin) | 500 | Ga2P2 | 20.225 | 10 | −41.63101 |  | 0.0260 |
| VASP | r2scan+rvv10 | 600 | Ga2P2 | 20.152 | 8 | −41.53986 | 0.024 | 0.0051 |
| VASP | r2scan+rvv10 | 600 | Ga2P2 | 20.152 | 30 | −41.68630 | −0.246 | 0.0084 |
| VASP | r2scan+rvv10 (spin) | 500 | Ga2P2 | 20.269 | 10 | −41.11311 |  | 0.0640 |
| VASP | r2scan+rvv10 | 600 | Ga2P2 | 20.173 | 10 | −41.11874 | −0.017 | 0.0066 |
| VASP | r2scan+rvv10 | 600 | Ga2P2 | 20.173 | 35 | −41.12579 | 0.034 | 0.0225 |
| VASP | r2scan+rvv10 (spin) | 500 | Ge24Ru16 | 15.207 | 6 | −734.32982 |  | 0.0881 |
| VASP | r2scan+rvv10 | 600 | Ge24Ru16 | 15.058 | 6 | −734.57374 | 0.009 | 0.0068 |
| VASP | r2scan+rvv10 | 600 | Ge24Ru16 | 15.058 | 14 | −734.53648 | 0.013 | 0.0274 |
| VASP | r2scan+rvv10 (spin) | 500 | Sr8Ga16O32 | 14.191 | 5 | −655.64983 |  | 0.1573 |
| VASP | r2scan+rvv10 | 600 | Sr8Ga16O32 | 13.962 | 4 | −655.78289 | 0.074 | 0.0180 |
| VASP | r2scan+rvv10 | 600 | Sr8Ga16O32 | 13.962 | 14 | −655.79683 | 0.067 | 0.0183 |
| VASP | r2scan+rvv10 (spin) | 500 | Sr3P2O8 | 12.766 | 7 | −164.43793 |  | 0.0338 |
| VASP | r2scan+rvv10 | 600 | Sr3P2O8 | 12.606 | 5 | −164.46348 | 0.013 | 0.0063 |
| VASP | r2scan+rvv10 | 600 | Sr3P2O8 | 12.606 | 28 | −164.46339 | 0.011 | 0.0063 |
| VASP | r2scan+rvv10 (spin) | 500 | Sr2Ti2O6 | 11.924 | 12 | −138.81966 |  | 0.0113 |
| VASP | r2scan+rvv10 | 600 | Sr2Ti2O6 | 11.824 | 6 | −138.82497 | 0.016 | 0.0024 |
| VASP | r2scan+rvv10 | 600 | Sr2Ti2O6 | 11.824 | 27 | −138.84486 | −0.047 | 0.0079 |
| VASP | r2scan+rvv10 (spin) | 500 | Sr1Ti1O3 | 11.953 | 10 | −69.40312 |  | 0.0000 |
| VASP | r2scan+rvv10 | 600 | Sr1Ti1O3 | 11.838 | 8 | −69.41025 | 0.042 | 0.0000 |
| VASP | r2scan+rvv10 | 600 | Sr1Ti1O3 | 11.838 | 28 | −69.42068 | −0.004 | 0.0000 |
